# Searches of neighbouring compositions: Sr2HSN

DFT here is VASP in r²SCAN+rVV10. “The potential” is a learned interatomic potential.

Sr4SN2, as DFT relaxed it:
Pnma; a 11.602, b 3.927, c 13.797, α 90.0, β 90.0, γ 90.0
Sr 4c 0.878 0.750 0.979
Sr 4c 0.790 0.750 0.665
Sr 4c 0.577 0.750 0.926
Sr 4c 0.480 0.750 0.284
S 4c 0.745 0.750 0.341
N 4c 0.574 0.750 0.605
N 4c 0.574 0.750 0.107
Sr has 5 S/N at 2.50–3.22 Å.

The relaxation of Sr4SN2 on the coarser k-mesh, printed by the script:
step   energy/eV  volume/Å³  force/(eV/Å)  pressure/GPa  cycles
   1  -451.31517    627.428        0.0487         0.131      12
   2  -451.27967    640.059        0.0531        -1.005      15
   3  -451.32108    628.636        0.0104         0.009      17

VASP's OSZICAR for Sr4SN2, on the final 6×2×2 k-mesh:
       N       E                     dE             d eps       ncg     rms          rms(c)
DAV:   1    -0.451614301655E+03   -0.45161E+03   -0.72420E+00  5400   0.101E+01    0.463E+01
DAV:   2    -0.451487329606E+03    0.12697E+00   -0.55434E-01  7185   0.277E+00    0.240E+01
DAV:   3    -0.451484916644E+03    0.24130E-02   -0.12482E-01  6720   0.139E+00    0.239E+00
DAV:   4    -0.451481963412E+03    0.29532E-02   -0.20695E-02  6870   0.442E-01    0.102E+00
DAV:   5    -0.451482018774E+03   -0.55362E-04   -0.41496E-03  6180   0.260E-01    0.303E-01
DAV:   6    -0.451481963718E+03    0.55055E-04   -0.48037E-04  6465   0.806E-02    0.442E-02
DAV:   7    -0.451481974123E+03   -0.10404E-04   -0.36529E-05  4890   0.254E-02    0.284E-02
DAV:   8    -0.451481976370E+03   -0.22468E-05   -0.35489E-06  3390   0.927E-03
   1 F= -.45148198E+03 E0= -.45148198E+03  d E =-.108099E-23

Sr4H3SN3, as DFT relaxed it:
P-1; a 6.713, b 8.051, c 8.064, α 60.6, β 73.1, γ 72.4
Sr 2i 0.794 0.858 0.629
Sr 2i 0.761 0.876 0.093
Sr 2i 0.755 0.406 0.096
Sr 2i 0.761 0.348 0.673
H 2i 0.836 0.035 0.272
H 2i 0.141 0.484 0.687
H 2i 0.544 0.172 0.137
S 2i 0.499 0.751 0.498
N 2i 0.997 0.487 0.777
N 2i 0.502 0.248 0.001
N 2i 0.999 0.997 0.249
Sr has 5 or 6 S/N at 2.50–3.05 Å; H has 1 N at 1.03 Å.

The relaxation of Sr4H3SN3 on the coarser k-mesh, printed by the script:
step   energy/eV  volume/Å³  force/(eV/Å)  pressure/GPa  cycles
   1  -271.85758    354.155        0.0309         0.309       9
   2  -271.84652    361.283        0.1186        -0.742      12
   3  -271.86012    356.412        0.0379        -0.119      14

VASP's OSZICAR for Sr4H3SN3, on the final 4×4×4 k-mesh:
       N       E                     dE             d eps       ncg     rms          rms(c)
DAV:   1    -0.271932016230E+03   -0.27193E+03   -0.40795E+00  7430   0.105E+01    0.348E+01
DAV:   2    -0.271888005815E+03    0.44010E-01   -0.19318E-01 10220   0.255E+00    0.205E+01
DAV:   3    -0.271889981544E+03   -0.19757E-02   -0.14292E-01  8495   0.138E+00    0.414E+00
DAV:   4    -0.271884029757E+03    0.59518E-02   -0.47084E-02  9740   0.983E-01    0.364E+00
DAV:   5    -0.271884145805E+03   -0.11605E-03   -0.73152E-03  9550   0.398E-01    0.188E+00
DAV:   6    -0.271883822771E+03    0.32303E-03   -0.11161E-03 10400   0.170E-01    0.115E-01
DAV:   7    -0.271883814360E+03    0.84111E-05   -0.19297E-04  9685   0.458E-02    0.218E-02
DAV:   8    -0.271883813218E+03    0.11419E-05   -0.65093E-06  5930   0.175E-02
   1 F= -.27188381E+03 E0= -.27188381E+03  d E =-.267046E-34

Sr4HS3N, as DFT relaxed it:
Pmn21; a 4.126, b 16.576, c 5.996, α 90.0, β 90.0, γ 90.0
Sr 2a 0.000 0.196 0.251
Sr 2a 0.500 0.543 0.653
Sr 2a 0.500 0.065 0.752
Sr 2a 0.500 0.325 0.750
H 2a 0.500 0.590 0.092
S 2a 0.500 0.066 0.252
S 2a 0.000 0.672 0.752
S 2a 0.000 0.194 0.752
N 2a 0.500 0.562 0.246
Sr has 5 or 6 S/N at 2.46–3.02 Å; H has 1 N at 1.04 Å.

The relaxation of Sr4HS3N on the coarser k-mesh, printed by the script:
step   energy/eV  volume/Å³  force/(eV/Å)  pressure/GPa  cycles
   1  -262.99987    406.018        0.0547         0.585       9
   2   -262.9999    414.192        0.0483        -0.501      13
   3  -263.00806    410.053        0.0023             0      12

VASP's OSZICAR for Sr4HS3N, on the final 6×4×2 k-mesh:
       N       E                     dE             d eps       ncg     rms          rms(c)
DAV:   1    -0.263053150486E+03   -0.26305E+03   -0.40033E+00  4624   0.918E+00    0.322E+01
DAV:   2    -0.263038375731E+03    0.14775E-01   -0.13452E-01  6304   0.236E+00    0.190E+01
DAV:   3    -0.263039457863E+03   -0.10821E-02   -0.11911E-01  5144   0.126E+00    0.409E+00
DAV:   4    -0.263035040487E+03    0.44174E-02   -0.34433E-02  5624   0.833E-01    0.316E+00
DAV:   5    -0.263035063628E+03   -0.23141E-04   -0.19047E-03  5504   0.223E-01    0.180E-01
DAV:   6    -0.263035075743E+03   -0.12115E-04   -0.30806E-04  5688   0.584E-02    0.581E-02
DAV:   7    -0.263035070374E+03    0.53685E-05   -0.68546E-05  5080   0.372E-02    0.338E-02
DAV:   8    -0.263035074291E+03   -0.39171E-05   -0.86713E-06  4032   0.145E-02
   1 F= -.26303507E+03 E0= -.26303507E+03  d E =-.204950E-35

Sr3N2, as DFT relaxed it:
Ia-3; a 12.212, b 12.212, c 12.212, α 90.0, β 90.0, γ 90.0
Sr 48e 0.360 0.633 0.905
N 24d 0.207 0.000 0.750
N 8a 0.000 0.000 0.500
Sr has 4 N at 2.61–2.64 Å.

The relaxation of Sr3N2 on the coarser k-mesh, printed by the script:
step   energy/eV  volume/Å³  force/(eV/Å)  pressure/GPa  cycles
   1  -641.49139    923.493        0.0746        -0.776      10
   2  -641.51729    905.146        0.0794         0.371      12
   3  -641.53429    910.563        0.0083         0.005      15

VASP's OSZICAR for Sr3N2, on the final 3×3×3 k-mesh:
       N       E                     dE             d eps       ncg     rms          rms(c)
DAV:   1    -0.645787011189E+03   -0.64579E+03   -0.55868E+01  2460   0.215E+01    0.558E+01
DAV:   2    -0.642435985552E+03    0.33510E+01   -0.42375E+01  2280   0.119E+01    0.491E+01
DAV:   3    -0.641659138667E+03    0.77685E+00   -0.82962E+00  2370   0.632E+00    0.139E+01
DAV:   4    -0.641545266270E+03    0.11387E+00   -0.46300E-01  2280   0.212E+00    0.352E+00
DAV:   5    -0.641540901934E+03    0.43643E-02   -0.78423E-02  2340   0.549E-01    0.152E+00
DAV:   6    -0.641541549884E+03   -0.64795E-03   -0.89613E-03  2340   0.267E-01    0.524E-01
DAV:   7    -0.641541208577E+03    0.34131E-03   -0.29821E-03  2535   0.160E-01    0.342E-01
DAV:   8    -0.641541129319E+03    0.79258E-04   -0.12632E-03  2400   0.752E-02    0.905E-02
DAV:   9    -0.641541113100E+03    0.16219E-04   -0.94950E-05  1890   0.266E-02    0.389E-02
DAV:  10    -0.641541114668E+03   -0.15679E-05   -0.62663E-06  1110   0.961E-03
   1 F= -.64154111E+03 E0= -.64154111E+03  d E =-.356969E-15

SrN2, as DFT relaxed it:
I4/mmm; a 3.782, b 3.782, c 6.266, α 90.0, β 90.0, γ 90.0
Sr 2a 0.000 0.000 0.000
N 4e 0.000 0.000 0.599
Sr has 10 N at 2.51–2.75 Å; N–N contacts of 1.24 Å.

The relaxation of SrN2 on the coarser k-mesh, printed by the script:
step  energy/eV  volume/Å³  force/(eV/Å)  pressure/GPa  cycles
   1  -39.56736     45.786        0.0637        -1.197       8
   2  -39.57249     44.876        0.0772         0.288      11
   3  -39.57477     44.816        0.0096        -0.014       8

VASP's OSZICAR for SrN2, on the final 10×10×11 k-mesh:
       N       E                     dE             d eps       ncg     rms          rms(c)
DAV:   1    -0.395869566187E+02   -0.39587E+02   -0.59653E-01 15680   0.932E+00    0.788E+00
DAV:   2    -0.395855573245E+02    0.13993E-02   -0.17713E-02 21760   0.106E+00    0.526E+00
DAV:   3    -0.395858413389E+02   -0.28401E-03   -0.86410E-03 17240   0.612E-01    0.213E+00
DAV:   4    -0.395853594759E+02    0.48186E-03   -0.17433E-03 17072   0.275E-01    0.429E-01
DAV:   5    -0.395853757383E+02   -0.16262E-04   -0.81972E-05 22104   0.603E-02    0.116E-01
DAV:   6    -0.395853760101E+02   -0.27180E-06   -0.75569E-06 19664   0.167E-02
   1 F= -.39585376E+02 E0= -.39581345E+02  d E =-.806274E-02

SrH4N2, as DFT relaxed it:
I41/amd (origin choice 1); a 5.425, b 5.425, c 10.966, α 90.0, β 90.0, γ 90.0
Sr 4a 0.500 0.000 0.750
H 16h 0.148 0.500 0.954
N 8e 0.500 0.000 0.988
Sr has 6 N at 2.61–2.72 Å; H has 1 N at 1.02 Å.

The relaxation of SrH4N2 on the coarser k-mesh, printed by the script:
step   energy/eV  volume/Å³  force/(eV/Å)  pressure/GPa  cycles
   1  -111.61614    164.107        0.0827        -0.363       8
   2  -111.62019    160.846        0.0843         0.237      18
   3  -111.62292     161.34        0.0051        -0.128      12

VASP's OSZICAR for SrH4N2, on the final 5×5×4 k-mesh:
       N       E                     dE             d eps       ncg     rms          rms(c)
DAV:   1    -0.111631038304E+03   -0.11163E+03   -0.92275E-01  3236   0.730E+00    0.155E+01
DAV:   2    -0.111624141712E+03    0.68966E-02   -0.69227E-02  4600   0.195E+00    0.944E+00
DAV:   3    -0.111625130460E+03   -0.98875E-03   -0.34117E-02  3516   0.112E+00    0.240E+00
DAV:   4    -0.111623547129E+03    0.15833E-02   -0.92392E-03  4068   0.726E-01    0.175E+00
DAV:   5    -0.111623660254E+03   -0.11312E-03   -0.69739E-04  3580   0.182E-01    0.660E-01
DAV:   6    -0.111623654355E+03    0.58992E-05   -0.92722E-05  4416   0.659E-02    0.874E-02
DAV:   7    -0.111623652872E+03    0.14826E-05   -0.11485E-05  3184   0.263E-02
   1 F= -.11162365E+03 E0= -.11162365E+03  d E =-.573503E-30

The lowest states of the two searches for SrHN, in the potential:
group  atoms  Å³/atom  meV/atom
P21/m      6    13.63       0.0
P21/m      6    13.63       0.0
Pnma      12    13.64       0.4
Pnma      12    13.64       0.4
P21/m     24    13.63       0.7
Pnma      12    13.64       1.2
Pnma      12    13.63       1.2
P-1       24    13.67       2.9
P1        24    13.67       3.0
C2/c      12    13.69       4.2
C2/c      12    13.69       4.2
P21/c     24    13.67       5.2

The lowest of them:
P21/m; a 3.787, b 3.946, c 5.517, α 90.0, β 97.3, γ 90.0
Sr 2e 0.206 0.750 0.774
H 2e 0.473 0.750 0.386
N 2e 0.266 0.750 0.245
Sr has 6 N at 2.58–2.95 Å; H has 1 N at 1.03 Å.

The lowest states of the two searches for Sr4H3SN3, in the potential:
group  atoms  Å³/atom  meV/atom
P-1       22    16.10       0.0
P-1       22    16.10       0.0
Cm        11    16.04       2.5
P1        11    16.04       2.5
P-1       22    15.99       3.3
C2/m      22    15.99       5.5
Pc        22    16.16       6.5
C2        22    16.11       8.6
P1        22    16.23       9.7
P1        22    16.21      11.0
P1        22    16.08      12.3
P1        22    16.14      13.2

The lowest of them:
P-1; a 6.698, b 8.033, c 8.048, α 60.5, β 73.2, γ 72.4
Sr 2i 0.793 0.859 0.630
Sr 2i 0.761 0.876 0.093
Sr 2i 0.755 0.406 0.096
Sr 2i 0.760 0.349 0.673
H 2i 0.835 0.034 0.272
H 2i 0.141 0.485 0.687
H 2i 0.545 0.171 0.137
S 2i 0.499 0.750 0.498
N 2i 0.997 0.487 0.777
N 2i 0.502 0.248 0.002
N 2i 0.999 0.997 0.249
Sr has 5 or 6 S/N at 2.50–3.04 Å; H has 1 N at 1.03 Å.

The lowest of them:
P21/m; a 9.826, b 3.976, c 11.819, α 90.0, β 108.6, γ 90.0
Sr 2e 0.631 0.750 0.918
Sr 2e 0.920 0.250 0.832
Sr 2e 0.869 0.750 0.548
Sr 2e 0.745 0.250 0.273
Sr 2e 0.480 0.750 0.360
H 2e 0.631 0.750 0.133
H 2e 0.684 0.750 0.652
H 2e 0.898 0.750 0.270
H 2e 0.287 0.750 0.450
S 2e 0.845 0.250 0.058
N 2e 0.341 0.750 0.540
N 2e 0.555 0.750 0.176
N 2e 0.951 0.750 0.360
N 2e 0.734 0.750 0.743
Sr has 5 or 6 S/N at 2.50–3.01 Å; H has 1 N at 1.03 Å.

The lowest states of the two searches for Sr4HS3N, in the potential:
group  atoms  Å³/atom  meV/atom
Pmn21     18    22.56       0.0
Pmn21     18    22.56       0.0
P21/m     18    22.67       0.5
P21/m     18    22.67       0.5
P21/m     18    22.39       2.3
P-1       18    22.84       6.6
C2        18    22.73       6.9
C2        18    22.83       7.0
C2        18    22.84       7.0
Pmn21     18    22.79       7.2
Pmn21     18    22.79       7.2
P21/m     18    22.78       7.2

The lowest of them:
Pmn21; a 4.114, b 16.519, c 5.974, α 90.0, β 90.0, γ 90.0
Sr 2a 0.000 0.196 0.749
Sr 2a 0.500 0.544 0.345
Sr 2a 0.500 0.064 0.249
Sr 2a 0.500 0.324 0.250
H 2a 0.500 0.591 0.908
S 2a 0.500 0.066 0.749
S 2a 0.000 0.672 0.248
S 2a 0.000 0.194 0.249
N 2a 0.500 0.562 0.755
Sr has 5 or 6 S/N at 2.46–3.01 Å; H has 1 N at 1.03 Å.

The lowest states of the two searches for Sr2H3SN, in the potential:
group  atoms  Å³/atom  meV/atom
P21/c     28    16.57       0.0
P2/c      28    16.78       1.3
P21/c     28    16.76       1.6
P-1       28    16.77       4.0
P-1       14    16.77       4.0
P-1       14    16.77       4.0
P21       28    15.42      13.2
P1        56    15.43      14.1
P-1       28    15.37      14.6
P1        28    15.45      14.9
P21/m     14    15.79      15.0
Pca21     28    15.49      15.1

The lowest of them:
P-1; a 4.074, b 7.175, c 15.873, α 90.3, β 90.0, γ 90.0
Sr 2i 0.522 0.325 0.671
Sr 2i 0.496 0.335 0.107
Sr 2i 0.976 0.825 0.671
Sr 2i 0.004 0.835 0.107
H 2i 0.617 0.701 0.538
H 2i 0.693 0.420 0.442
H 2i 0.503 0.666 0.051
H 2i 0.191 0.080 0.558
H 2i 0.118 0.798 0.462
H 2i 0.998 0.166 0.051
S 2i 0.990 0.504 0.218
S 2i 0.511 0.004 0.218
N 2i 0.480 0.659 0.589
N 2i 0.018 0.159 0.589
Sr has 3 or 6 S/N at 2.68–3.00 Å; H has 1 or 3 S/N at 1.02–3.58 Å.

The lowest states of the two searches for Sr3HSN, in the potential:
group  atoms  Å³/atom  meV/atom
C2/m      12    21.56       0.0
C2/m      12    21.57       0.0
C2/m      24    21.83      16.9
C2/m      12    22.17      17.1
P1        24    21.82      17.2
P1        24    22.19      19.2
Fdd2      24    22.34      21.5
C2        12    22.21      21.6
C2        12    22.21      21.6
C2/m      12    21.70      24.1
C2/m      12    21.69      24.1
C2/m      12    22.18      26.0

The lowest of them:
C2/m; a 16.469, b 3.893, c 8.329, α 90.0, β 104.3, γ 90.0
Sr 2c 0.000 0.000 0.500
Sr 4i 0.172 0.000 0.873
Sr 4i 0.327 0.500 0.708
Sr 2b 0.000 0.500 0.000
H 4i 0.498 0.500 0.798
S 4i 0.362 0.000 0.435
N 4i 0.165 0.500 0.083
Sr has 2 to 5 S/N at 2.60–3.16 Å; H has 4 S at 3.82–3.88 Å.

The lowest states of the two searches for Sr4SN2, in the potential:
group  atoms  Å³/atom  meV/atom
Pnma      28    22.41       0.0
Pnma      28    22.41       0.0
P21/m     28    22.75      39.0
Pm        28    22.46      39.2
Pm        28    22.46      39.2
Pm        28    22.50      44.7
P1        28    22.50      44.7
P1        28    22.66      48.4
Pm        28    23.05      49.7
P21/m     14    25.66      50.5
P1        28    22.62      51.2
P-1       28    25.61      51.6

The lowest of them:
Pnma; a 11.594, b 3.914, c 13.828, α 90.0, β 90.0, γ 90.0
Sr 4c 0.378 0.750 0.479
Sr 4c 0.290 0.750 0.166
Sr 4c 0.077 0.750 0.426
Sr 4c 0.980 0.750 0.785
S 4c 0.245 0.750 0.841
N 4c 0.075 0.750 0.106
N 4c 0.073 0.750 0.608
Sr has 5 S/N at 2.52–3.23 Å.

The lowest states of the two searches for Sr3H3SN3, in the potential:
group  atoms  Å³/atom  meV/atom
P1        20    15.91       0.0
P1        20    15.65       6.1
P1        20    16.09       6.5
Cm        20    15.75      17.2
P1        40    16.22      19.9
P-1       20    15.44      19.9
P1        40    15.91      36.0
P1        40    15.79      39.5
P1        40    16.27      41.2
P1        40    16.29      42.8
P1        20    16.18      42.8
P1        40    16.01      43.7

The lowest of them:
P1; a 3.963, b 8.934, c 9.855, α 110.4, β 92.5, γ 101.3
Sr 0.624 0.390 0.862
Sr 0.804 0.708 0.332
Sr 0.930 0.981 0.723
Sr 0.405 0.822 0.020
Sr 0.452 0.108 0.475
Sr 0.083 0.255 0.188
H 0.960 0.628 0.747
H 0.836 0.409 0.462
H 0.306 0.748 0.555
H 0.493 0.471 0.452
H 0.083 0.340 0.640
H 0.592 0.667 0.735
S 0.214 0.540 0.103
S 0.508 0.114 0.960
N 0.795 0.686 0.812
N 0.034 0.241 0.674
N 0.635 0.396 0.387
N 0.362 0.849 0.525
N 0.837 0.006 0.289
N 0.021 0.941 0.196
Sr has 5 to 7 S/N at 2.46–3.01 Å; H has 1 N at 1.02–1.04 Å; N–N contacts of 1.25 Å.
